# Tests for magnetic moments: Fe5Ni4O2F14

The nominal charges in Fe5Ni4O2F14 are Fe +2, Ni +2, O -2 and F -1.

Our DFT code, spin-polarised r²SCAN+U with U in eV of Fe 3.35, Ni 3.92, polymorph F2 (state F2-1), seeded moments: free atoms (some lines and columns)
Crystal: 25 atoms, lattice volume = 286.344 Å³
Starting moments: Σ|m| = 29.6 μB on 21 of 25 sites
SCF iter   1: F=-56630.189964 eV  dr2=1.88e3  M=8.557 μB ∫|m|=13.453 μB
SCF iter   2: F=-58054.738772 eV  dr2=2.95e2  M=23.840 μB ∫|m|=24.194 μB
SCF iter  21: F=-58286.642496 eV  dr2=1.20e-1  M=28.000 μB ∫|m|=28.103 μB
SCF iter  40: F=-58286.698080 eV  dr2=9.52e-6  M=28.000 μB ∫|m|=28.104 μB
SCF converged after 40 iterations
Magnetization: 28.0000 μB (145.0000 up, 117.0000 down)
Absolute magnetization: 28.0945 μB (∫|ρ↑−ρ↓|, with the PAW one-centre terms)
E sigma→0 (E₀):  -58286.698080 eV

Our DFT code, spin-polarised r²SCAN+U with U in eV of Fe 3.35, Ni 3.92, polymorph F2 (state F2-1), seeded moments: nominal charges (some lines and columns)
Crystal: 25 atoms, lattice volume = 286.344 Å³
Starting moments: Σ|m| = 28.2 μB on 21 of 25 sites
SCF iter   1: dr2=1.92e3  M=8.271 μB ∫|m|=12.229 μB
SCF iter   2: dr2=2.23e2  M=24.477 μB ∫|m|=24.722 μB
SCF iter   9: dr2=5.87e0  M=28.000 μB ∫|m|=28.114 μB
SCF iter  16: F=-58286.698233 eV  dr2=1.01e-7  M=28.000 μB ∫|m|=28.104 μB
SCF converged after 16 iterations
Magnetization: 28.0000 μB (145.0000 up, 117.0000 down)
Absolute magnetization: 28.0947 μB (∫|ρ↑−ρ↓|, with the PAW one-centre terms)
E sigma→0 (E₀):  -58286.698233 eV

Our DFT code, spin-polarised r²SCAN+U with U in eV of Fe 3.35, Ni 3.92, polymorph F2 (state F2-1), seeded moments: last state (some lines and columns)
Crystal: 25 atoms, lattice volume = 286.344 Å³
Starting moments: Σ|m| = 26.47 μB on 11 of 25 sites
SCF iter   1: dr2=1.92e3  M=8.178 μB ∫|m|=12.217 μB
SCF iter   2: dr2=1.39e3  M=8.192 μB ∫|m|=9.388 μB
SCF iter   9: dr2=4.95e-2  M=28.000 μB ∫|m|=28.105 μB
SCF iter  16: F=-58286.698224 eV  dr2=5.50e-6  M=28.000 μB ∫|m|=28.104 μB
SCF converged after 16 iterations
Magnetization: 28.0000 μB (145.0000 up, 117.0000 down)
Absolute magnetization: 28.0947 μB (∫|ρ↑−ρ↓|, with the PAW one-centre terms)
E sigma→0 (E₀):  -58286.698224 eV
